# Absorption with the atoms in motion: CsNa5O3, polymorph S3

Calculated with VASP (r²SCAN+rVV10), except where a learned potential is named.

The nominal charges in CsNa5O3 are Cs +1, Na +1 and O -2.

Absorption in polymorph S3 at rest and at 300 K, in a supercell of 126 atoms (independent particles in r²SCAN+rVV10, 4×4×1 mesh, 0.1 eV smearing)
Structure: S3 (P-1), 18 atoms
| Area under ε₂ from zero (eV) | Reached at rest by (eV) | At 300 K, pattern 1 (eV) | At 300 K, pattern 2 (eV) | Shift (meV) |
| --- | --- | --- | --- | --- |
| 0.01 | 2.010 | 1.773 | 1.669 | −289 ± 52 |
| 0.03 | 2.113 | 1.922 | 1.921 | −192 ± 1 |
| 0.1 | 2.274 | 2.136 | 2.185 | −113 ± 24 |
| 0.3 | 2.573 | 2.454 | 2.498 | −97 ± 22 |
| 1 | 3.039 | 2.968 | 3.008 | −51 ± 20 |
| 3 | 4.176 | 4.050 | 4.082 | −110 ± 16 |

Area under ε₂ (eV)
| Window (eV) | At rest | At 300 K |
| --- | --- | --- |
| 1.0 to 1.5 | 0.0000 | 0.0011 ± 0.0009 |
| 1.5 to 2.0 | 0.0087 | 0.0449 ± 0.0054 |
| 2.0 to 2.5 | 0.2367 | 0.2743 ± 0.0146 |
| 2.5 to 3.0 | 0.6513 | 0.7036 ± 0.0214 |
| 3.0 to 3.5 | 0.9764 | 0.9498 ± 0.0182 |
| 3.5 to 4.0 | 0.6977 | 0.8763 ± 0.0140 |

Limits
The mesh's least gap at rest is 1.98 eV, against 1.92 eV at the wave vectors where the gap's shift is followed. A mesh this coarse can leave false peaks in either curve, and no finer one was tried.
The smallest areas can follow the smearing's tail and each arrangement's outermost levels, whose least gaps on the mesh are 1.57, 1.64, 2.01 and 1.45 eV. Those depend on the supercell's size, so these shifts aren't the gap's.
Electrons and holes don't interact, the gap is that of r²SCAN+rVV10, and spin–orbit coupling, thermal expansion and polar waves longer than the supercell are left out.
The bars are half the difference between two pairs of arrangements, and at least one in the last digit. They cover sampling alone, and two pairs can agree by chance.
The displacements are those of PET-MAD's harmonic phonons, and DFT's restoring work on them is 1.11 times the harmonic one.

Wall time and hardware
VASP, r²SCAN+rVV10, self-consistent density and optical spectrum of a supercell of 126 atoms: a median of 38 min of wall time each (32 to 70 over 5 runs, to the nearest minute), on 60 virtual x86-64 CPUs of shared hosts, with one rank on each or on every other one
